# A search for the first reaction for F1-4: Cs5NaSb2O8

Its self-consistent runs, the preliminary ones and those for corrections included. Energies and band edges depend on the cutoff and k-points, and different programs and functionals share no zero
| Program | Functional | Cutoff (eV) | Cell | Å³/atom | k-points | Energy (eV) | Pressure (GPa) | Largest force (eV/Å) |
| --- | --- | --- | --- | --- | --- | --- | --- | --- |
| VASP | r2scan+rvv10 (spin) | 500 | Cs12Sb4O16 | 25.550 | 5 | −564.87356 |  | 0.0951 |
| VASP | r2scan+rvv10 | 600 | Cs12Sb4O16 | 24.922 | 3 | −564.91133 | −0.054 | 0.0094 |
| VASP | r2scan+rvv10 | 600 | Cs12Sb4O16 | 24.922 | 12 | −564.92032 | −0.058 | 0.0087 |
| VASP | r2scan+rvv10 (spin) | 500 | Na6Sb2O8 | 12.112 | 14 | −146.60357 |  | 0.0642 |
| VASP | r2scan+rvv10 | 600 | Na6Sb2O8 | 11.930 | 8 | −146.61776 | −0.022 | 0.0168 |
| VASP | r2scan+rvv10 | 600 | Na6Sb2O8 | 11.930 | 40 | −146.62027 | −0.018 | 0.0121 |
| VASP | r2scan+rvv10 | 600 | O1H2 | 650.000 | 1 | −15.06425 | −0.002 | 0.0013 |
| VASP | r2scan+rvv10 | 600 | O1H2 | 650.000 | 1 | −15.06426 | −0.002 | 0.0012 |
| VASP | r2scan+rvv10 (spin) | 500 | H24O12 | 7.553 | 6 | −189.25167 |  | 0.1471 |
| VASP | r2scan+rvv10 | 600 | H24O12 | 7.623 | 6 | −189.36414 | 0.038 | 0.0126 |
| VASP | r2scan+rvv10 | 600 | H24O12 | 7.623 | 16 | −189.36403 | −0.232 | 0.0126 |
| VASP | r2scan+rvv10 (spin) | 500 | H24O12 | 7.799 | 6 | −189.14530 |  | 0.1302 |
| VASP | r2scan+rvv10 | 600 | H24O12 | 7.701 | 6 | −189.29031 | 0.011 | 0.0062 |
| VASP | r2scan+rvv10 | 600 | H24O12 | 7.701 | 18 | −189.29003 | −0.193 | 0.0065 |
| VASP | r2scan+rvv10 (spin) | 500 | H8O4 | 6.227 | 12 | −63.04217 |  | 0.1829 |
| VASP | r2scan+rvv10 | 600 | H8O4 | 6.064 | 12 | −63.09340 | 0.126 | 0.0226 |
| VASP | r2scan+rvv10 | 600 | H8O4 | 6.064 | 40 | −63.09294 | −0.169 | 0.0225 |
| VASP | r2scan+rvv10 (spin) | 500 | Cs8Na4Sb12O36 | 15.364 | 4 | −842.33531 |  | 0.0736 |
| VASP | r2scan+rvv10 | 600 | Cs8Na4Sb12O36 | 15.153 | 2 | −842.37793 | 0.029 | 0.0109 |
| VASP | r2scan+rvv10 | 600 | Cs8Na4Sb12O36 | 15.153 | 4 | −842.39446 | 0.076 | 0.0135 |
| VASP | r2scan+rvv10 (spin) | 500 | Na2Sb2O6 | 13.012 | 10 | −110.12953 |  | 0.0407 |
| VASP | r2scan+rvv10 | 600 | Na2Sb2O6 | 12.789 | 5 | −110.14362 | −0.093 | 0.0133 |
| VASP | r2scan+rvv10 | 600 | Na2Sb2O6 | 12.789 | 35 | −110.14468 | −0.091 | 0.0143 |
